# Adsorption by DFT for Re: CoRe6Au

Its self-consistent runs, the preliminary ones and those for corrections included. Energies and band edges depend on the cutoff and k-points, and different programs and functionals share no zero. A gap that is reported also takes in k-points off these meshes
| Program | Functional | Cutoff (eV) | Cell | Å³/atom | k-points | Energy (eV) | Band edges on its mesh (eV) | Pressure (GPa) | Largest force (eV/Å) |
| --- | --- | --- | --- | --- | --- | --- | --- | --- | --- |
| Our DFT code | r2scan+rvv10 | 500 | Re2 | 14.602 | 30 | −21756.05640 |  | −0.295 | 0.0000 |
| Our DFT code | r2scan+rvv10 | 500 | Re2 | 14.593 | 222 | −21756.05144 |  | 0.007 | 0.0000 |
| Our DFT code | r2scan+rvv10 | 500 | Re2 | 14.595 | 488 | −21756.05272 |  | 0.002 | 0.0000 |
| Our DFT code | r2scan+rvv10 | 500 | Re8 | 34.396 | 40 | −87018.78036 |  | −3.085 | 0.0103 |
| Our DFT code | r2scan+rvv10 | 500 | Re16H1 | 32.373 | 7 | −174054.35866 |  | −3.156 | 0.3424 |
| Our DFT code | r2scan+rvv10 | 500 | Re16H1 | 32.373 | 7 | −174053.70904 |  | −3.279 | 0.7274 |
| Our DFT code | r2scan+rvv10 | 500 | Re16H1 | 32.373 | 7 | −174054.24229 |  | −2.697 | 0.3070 |
| Our DFT code | r2scan+rvv10 | 500 | Re16H1 | 32.373 | 7 | −174054.00702 |  | −2.525 | 0.3046 |
| Our DFT code | r2scan+rvv10 | 500 | Re16H1 | 32.373 | 9 | −174054.40124 |  | −3.230 | 0.0453 |
| Our DFT code | r2scan+rvv10 | 500 | Re16H1 | 32.373 | 9 | −174054.40125 |  | −3.244 | 0.0450 |
| Our DFT code | r2scan+rvv10 | 500 | Re16H1 | 32.373 | 9 | −174053.77288 |  | −3.215 | 0.1188 |
| Our DFT code | r2scan+rvv10 | 500 | Re16H1 | 32.373 | 21 | −174054.36209 |  | −3.230 | 0.0677 |
| Our DFT code | r2scan+rvv10 | 500 | Re16 | 34.396 | 21 | −174037.58602 |  | −3.086 | 0.0287 |
| Our DFT code | r2scan+rvv10 | 500 | Re16O1 | 32.373 | 7 | −174607.04221 |  | −3.231 | 0.8938 |
| Our DFT code | r2scan+rvv10 | 500 | Re16O1 | 32.373 | 7 | −174606.68271 |  | −3.023 | 0.6717 |
| Our DFT code | r2scan+rvv10 | 500 | Re16O1 | 32.373 | 10 | −174607.23529 |  | −2.512 | 0.6150 |
| Our DFT code | r2scan+rvv10 | 500 | Re16O1 | 32.373 | 13 | −174607.35923 |  | −2.175 | 0.0806 |
| Our DFT code | r2scan+rvv10 | 500 | Re16O1 | 32.373 | 9 | −174607.12636 |  | −2.933 | 0.1351 |
| Our DFT code | r2scan+rvv10 | 500 | Re16O1 | 32.373 | 9 | −174606.77842 |  | −3.152 | 0.2550 |
| Our DFT code | r2scan+rvv10 | 500 | Re16O1 | 32.373 | 34 | −174607.32702 |  | −2.168 | 0.0854 |
| Our DFT code | r2scan+rvv10 | 500 | H2 | 975.000 | 1 | −31.80144 | −10.7585 0.1427 | 0.000 | 0.0074 |
| Our DFT code | r2scan+rvv10 | 500 | O1H2 | 650.000 | 1 | −599.93116 | −7.5160 −0.2824 | 0.000 | 0.0190 |
